# More states and competing phases in DFT: Na4Tl2Zn12Ag3Hg3Au36

DFT here is VASP in r²SCAN+rVV10.

Tl, as DFT relaxed it:
Im-3m; a 3.885, b 3.885, c 3.885, α 90.0, β 90.0, γ 90.0
Tl 2a 0.000 0.000 0.000
Tl has 14 neighbours at 3.36–3.89 Å.

The relaxation of Tl on the coarser k-mesh, printed by the script:
step  energy/eV  volume/Å³  force/(eV/Å)  pressure/GPa  cycles
   1  -52.57913     30.512             0        -1.212       7
   2  -52.58264     29.906             0         -0.61      10
   3  -52.58364     29.322             0         0.059      10

VASP's OSZICAR for Tl, on the final 12×12×12 k-mesh:
       N       E                     dE             d eps       ncg     rms          rms(c)
DAV:   1    -0.526153099177E+02   -0.52615E+02   -0.31772E-01  5248   0.681E+00    0.540E-01
DAV:   2    -0.526028544461E+02    0.12455E-01   -0.26650E-02  5520   0.201E+00    0.164E-01
DAV:   3    -0.526021131016E+02    0.74134E-03   -0.39083E-03  5744   0.757E-01    0.598E-02
DAV:   4    -0.526021539280E+02   -0.40826E-04   -0.16925E-04  5648   0.789E-02    0.691E-03
DAV:   5    -0.526021567197E+02   -0.27917E-05   -0.25215E-06  6144   0.819E-03    0.240E-03
DAV:   6    -0.526021594449E+02   -0.27251E-05   -0.12730E-06  6592   0.395E-03    0.755E-04
DAV:   7    -0.526021595793E+02   -0.13443E-06   -0.11845E-08  3488   0.656E-04
   1 F= -.52602160E+02 E0= -.52600231E+02  d E =-.385712E-02

ZnAgAu2, as DFT relaxed it:
Pmmm; a 3.024, b 3.068, c 7.004, α 90.0, β 90.0, γ 90.0
Zn 1h 0.500 0.500 0.500
Ag 1f 0.500 0.500 0.000
Au 2q 0.000 0.000 0.273
Zn has 8 Au at 2.68 Å; Ag has 8 Au at 2.88 Å; Au–Au contacts of 3.02–3.07 Å.

The relaxation of ZnAgAu2 on the coarser k-mesh, printed by the script:
step   energy/eV  volume/Å³  force/(eV/Å)  pressure/GPa  cycles
   1  -126.65746     67.145        0.0005        -3.203       9
   2  -126.67924     66.309        0.0043        -1.856      11
   3   -126.6839     64.972        0.0013         0.855      12
   4  -126.68663     65.325        0.0098         0.134       9
   5  -126.70153     65.833        0.0817        -1.017      11
   6  -126.72066     66.125        0.1825        -1.687      10
   7    -126.734     65.936        0.2123        -1.522      10
   8  -126.74407     65.149         0.098        -0.021      11
   9  -126.74981     65.191        0.0946        -0.453       9
  10  -126.75443     65.084        0.0687        -0.116      12
  11  -126.76026     65.058        0.0272        -0.047      10
  12  -126.76793     64.905        0.0718         0.264      11
  13  -126.76806     64.904        0.0209         0.255      10
  14  -126.77053     64.981        0.0114         0.049      10
  15   -126.7708     64.978        0.0035         0.009      10

VASP's OSZICAR for ZnAgAu2, on the final 11×11×5 k-mesh:
       N       E                     dE             d eps       ncg     rms          rms(c)
DAV:   1    -0.126819017528E+03   -0.12682E+03   -0.16956E+00 28288   0.341E+01    0.507E+00
DAV:   2    -0.126741097107E+03    0.77920E-01   -0.38069E-01 26872   0.232E+01    0.370E+00
DAV:   3    -0.126745148187E+03   -0.40511E-02   -0.67336E-02 28800   0.918E+00    0.147E+00
DAV:   4    -0.126743841597E+03    0.13066E-02   -0.20135E-02 27952   0.560E+00    0.180E-01
DAV:   5    -0.126743860267E+03   -0.18670E-04   -0.26596E-03 30944   0.126E+00    0.562E-02
DAV:   6    -0.126743884493E+03   -0.24226E-04   -0.40521E-04 31944   0.193E-01    0.353E-02
DAV:   7    -0.126743869446E+03    0.15047E-04   -0.31560E-05 30256   0.717E-02    0.607E-03
DAV:   8    -0.126743867241E+03    0.22050E-05   -0.15046E-06 13552   0.357E-02    0.186E-03
DAV:   9    -0.126743866785E+03    0.45606E-06   -0.51656E-07 11376   0.132E-02
   1 F= -.12674387E+03 E0= -.12674065E+03  d E =-.642821E-02

NaHg2, as DFT relaxed it:
P6/mmm; a 5.038, b 5.038, c 3.203, α 90.0, β 90.0, γ 120.0
Na 1a 0.000 0.000 0.000
Hg 2d 0.667 0.333 0.500
Na has 14 neighbours at 3.20–3.32 Å; Hg has 11 neighbours at 2.91–3.32 Å.

The relaxation of NaHg2 on the coarser k-mesh, printed by the script:
step   energy/eV  volume/Å³  force/(eV/Å)  pressure/GPa  cycles
   1  -101.43292     73.873             0        -1.828      10
   2  -101.44429     72.403             0        -1.329      10
   3   -101.4688     68.857             0         0.539      12
   4  -101.46948     69.733             0        -0.025      19
   5   -101.4697     69.636             0         0.078      12
   6  -101.45852     69.636             0         0.691      10
   7  -101.45777     71.034             0         0.108      14
   8  -101.46383     70.424             0         0.166      13
   9  -101.46549     70.375             0         0.067      12
  10  -101.46545     70.413             0         0.109      14

VASP's OSZICAR for NaHg2, on the final 10×8×8 k-mesh:
       N       E                     dE             d eps       ncg     rms          rms(c)
DAV:   1    -0.101489973587E+03   -0.10149E+03   -0.58434E-01  6160   0.103E+01    0.212E+00
DAV:   2    -0.101469785240E+03    0.20188E-01   -0.70083E-02  7656   0.338E+00    0.148E+00
DAV:   3    -0.101468704214E+03    0.10810E-02   -0.75461E-03  7360   0.758E-01    0.535E-01
DAV:   4    -0.101468398097E+03    0.30612E-03   -0.71876E-04  6464   0.405E-01    0.120E-01
DAV:   5    -0.101468279824E+03    0.11827E-03   -0.54883E-05  7328   0.837E-02    0.225E-02
DAV:   6    -0.101468241732E+03    0.38092E-04   -0.61994E-06  5512   0.210E-02    0.128E-02
DAV:   7    -0.101468236450E+03    0.52824E-05   -0.13220E-06  5280   0.106E-02    0.229E-03
DAV:   8    -0.101468235373E+03    0.10773E-05   -0.31751E-07  3936   0.723E-03    0.182E-03
DAV:   9    -0.101468234345E+03    0.10279E-05   -0.89257E-08  3624   0.345E-03    0.637E-04
DAV:  10    -0.101468234259E+03    0.85583E-07   -0.45811E-08  3632   0.333E-03
   1 F= -.10146823E+03 E0= -.10146545E+03  d E =-.555927E-02

Ag6HgAu5, as DFT relaxed it:
Cmmm; a 4.137, b 12.233, c 8.245, α 90.0, β 90.0, γ 90.0
Ag 8n 0.000 0.168 0.253
Ag 4l 0.500 0.000 0.746
Hg 2a 0.000 0.000 0.000
Au 4j 0.000 0.334 0.500
Au 4i 0.500 0.168 0.000
Au 2d 0.000 0.000 0.500
Ag has 6 or 7 Au at 2.87–2.94 Å; Hg has 4 Au at 2.92 Å; Au–Au contacts of 2.88–2.91 Å.

The relaxation of Ag6HgAu5 on the coarser k-mesh, printed by the script:
step   energy/eV  volume/Å³  force/(eV/Å)  pressure/GPa  cycles
   1  -409.12328    214.929         0.051        -3.542       9
   2  -409.19602    208.061          0.01         0.328      13
   3  -409.19678    208.612        0.0038         0.018      13

VASP's OSZICAR for Ag6HgAu5, on the final 9×6×4 k-mesh:
       N       E                     dE             d eps       ncg     rms          rms(c)
DAV:   1    -0.409250230049E+03   -0.40925E+03   -0.38826E+00 29872   0.148E+01    0.749E+00
DAV:   2    -0.409178014412E+03    0.72216E-01   -0.41893E-01 40232   0.623E+00    0.560E+00
DAV:   3    -0.409181561362E+03   -0.35469E-02   -0.13270E-01 39160   0.278E+00    0.784E-01
DAV:   4    -0.409175482408E+03    0.60790E-02   -0.29780E-02 34416   0.202E+00    0.138E-01
DAV:   5    -0.409175778945E+03   -0.29654E-03   -0.27208E-03 38336   0.561E-01    0.608E-02
DAV:   6    -0.409175837002E+03   -0.58058E-04   -0.17946E-04 38296   0.144E-01    0.368E-02
DAV:   7    -0.409175872018E+03   -0.35016E-04   -0.23476E-05 24992   0.550E-02    0.169E-02
DAV:   8    -0.409175877139E+03   -0.51214E-05   -0.42993E-06 13288   0.337E-02    0.600E-03
DAV:   9    -0.409175879906E+03   -0.27666E-05   -0.31183E-06 13032   0.170E-02
   1 F= -.40917588E+03 E0= -.40916653E+03  d E =-.187063E-01

ZnAg4Au5, as DFT relaxed it:
P4/mmm; a 2.934, b 2.934, c 19.469, α 90.0, β 90.0, γ 90.0
Zn 1a 0.000 0.000 0.000
Ag 2g 0.000 0.000 0.193
Ag 2g 0.000 0.000 0.398
Au 2h 0.500 0.500 0.088
Au 2h 0.500 0.500 0.295
Au 1d 0.500 0.500 0.500
Zn has 8 Au at 2.69 Å; Ag has 8 Au at 2.87–2.91 Å; Au–Au contacts of 2.93 Å.

The relaxation of ZnAg4Au5 on the coarser k-mesh, printed by the script:
step   energy/eV  volume/Å³  force/(eV/Å)  pressure/GPa  cycles
   1  -331.66847    172.349        0.0283        -3.365      19
   2  -331.71207     170.96        0.0444         -2.52      14
   3  -331.72178    165.083        0.0621         2.246      16
   4   -331.7402    167.795        0.0166        -0.148      16
   5  -331.74053    167.652        0.0154          0.08      15

VASP's OSZICAR for ZnAg4Au5, on the final 11×11×2 k-mesh:
       N       E                     dE             d eps       ncg     rms          rms(c)
DAV:   1    -0.343441578820E+03   -0.34344E+03   -0.66109E+01 16736   0.106E+02    0.176E+01
DAV:   2    -0.392389236463E+03   -0.48948E+02   -0.14180E+02 16960   0.194E+02    0.105E+02
DAV:   3    -0.332922080831E+03    0.59467E+02   -0.22106E+02 16928   0.826E+01    0.102E+01
DAV:   4    -0.331998812170E+03    0.92327E+00   -0.70194E+00 16448   0.302E+01    0.970E+00
DAV:   5    -0.332181613936E+03   -0.18280E+00   -0.16608E+00 17328   0.119E+01    0.923E+00
DAV:   6    -0.332209665446E+03   -0.28052E-01   -0.23084E-01 15584   0.489E+00    0.809E+00
DAV:   7    -0.331938219041E+03    0.27145E+00   -0.23028E-01 16784   0.937E+00    0.483E+00
DAV:   8    -0.331854669690E+03    0.83549E-01   -0.12980E-01 17688   0.441E+00    0.379E+00
DAV:   9    -0.331846278580E+03    0.83911E-02   -0.27601E-02 17408   0.114E+00    0.356E+00
DAV:  10    -0.331832562213E+03    0.13716E-01   -0.66729E-03 15824   0.861E-01    0.306E+00
DAV:  11    -0.331783779555E+03    0.48783E-01   -0.47236E-02 17784   0.355E+00    0.119E+00
DAV:  12    -0.331781228023E+03    0.25515E-02   -0.25601E-02 16368   0.124E+00    0.124E+00
DAV:  13    -0.331780385444E+03    0.84258E-03   -0.12763E-03 15856   0.361E-01    0.113E+00
DAV:  14    -0.331778940233E+03    0.14452E-02   -0.51976E-04 15264   0.262E-01    0.104E+00
DAV:  15    -0.331772815172E+03    0.61251E-02   -0.83321E-03 17544   0.137E+00    0.362E-01
DAV:  16    -0.331773362520E+03   -0.54735E-03   -0.16130E-03 15332   0.256E-01    0.487E-01
DAV:  17    -0.331772837933E+03    0.52459E-03   -0.24193E-04 14864   0.252E-01    0.392E-01
DAV:  18    -0.331772155781E+03    0.68215E-03   -0.54879E-04 12640   0.332E-01    0.225E-01
DAV:  19    -0.331771793323E+03    0.36246E-03   -0.68037E-04 16304   0.323E-01    0.102E-01
DAV:  20    -0.331771669887E+03    0.12344E-03   -0.47250E-04 15360   0.292E-01    0.265E-02
DAV:  21    -0.331771675529E+03   -0.56428E-05   -0.13548E-04 14104   0.995E-02    0.172E-02
DAV:  22    -0.331771673663E+03    0.18666E-05   -0.44966E-06  6696   0.364E-02
   1 F= -.33177167E+03 E0= -.33176426E+03  d E =-.148312E-01

ZnAgAu3, as DFT relaxed it:
P-1; a 2.941, b 7.577, c 7.746, α 104.1, β 99.7, γ 90.3
Zn 2i 0.887 0.441 0.277
Ag 2i 0.100 0.043 0.687
Au 2i 0.300 0.155 0.103
Au 2i 0.307 0.650 0.115
Au 2i 0.504 0.712 0.501
Zn has 9 Au at 2.66–2.90 Å; Ag has 9 Au at 2.84–3.08 Å; Au–Au contacts of 2.87–2.94 Å.

The relaxation of ZnAgAu3 on the coarser k-mesh, printed by the script:
step   energy/eV  volume/Å³  force/(eV/Å)  pressure/GPa  cycles
   1  -352.43439     169.64        0.0712        -3.736       9
   2  -352.51084    164.481        0.0347         0.369      12
   3   -352.5137    164.308        0.0173         0.422      12
   4  -352.51776    164.915        0.0093        -0.103      14
   5  -352.51841    164.874        0.0045        -0.011      15
   6  -352.51862    164.814        0.0047         0.071      13

VASP's OSZICAR for ZnAgAu3, on the final 12×5×5 k-mesh:
       N       E                     dE             d eps       ncg     rms          rms(c)
DAV:   1    -0.352523897725E+03   -0.35252E+03   -0.34961E+00 52640   0.233E+01    0.943E+00
DAV:   2    -0.352462862424E+03    0.61035E-01   -0.42070E-01 59176   0.136E+01    0.653E+00
DAV:   3    -0.352467669971E+03   -0.48075E-02   -0.98633E-02 58672   0.773E+00    0.461E-01
DAV:   4    -0.352462636244E+03    0.50337E-02   -0.29542E-02 50752   0.562E+00    0.258E-01
DAV:   5    -0.352462931369E+03   -0.29513E-03   -0.67286E-03 61864   0.110E+00    0.986E-02
DAV:   6    -0.352462975865E+03   -0.44496E-04   -0.51203E-04 60840   0.293E-01    0.564E-02
DAV:   7    -0.352462995179E+03   -0.19314E-04   -0.92406E-05 45608   0.109E-01    0.119E-02
DAV:   8    -0.352462991100E+03    0.40786E-05   -0.63454E-06 23832   0.637E-02    0.678E-03
DAV:   9    -0.352462989896E+03    0.12047E-05   -0.50045E-06 21840   0.266E-02
   1 F= -.35246299E+03 E0= -.35245621E+03  d E =-.135644E-01

ZnAg2Au5, as DFT relaxed it:
I4/mmm; a 4.042, b 4.042, c 16.443, α 90.0, β 90.0, γ 90.0
Zn 2a 0.000 0.000 0.000
Ag 4e 0.000 0.000 0.748
Au 2b 0.500 0.500 0.000
Au 8g 0.000 0.500 0.878
Zn has 12 Au at 2.85–2.86 Å; Ag has 8 Au at 2.89–2.94 Å; Au–Au contacts of 2.85–2.86 Å.

The relaxation of ZnAg2Au5 on the coarser k-mesh, printed by the script:
step   energy/eV  volume/Å³  force/(eV/Å)  pressure/GPa  cycles
   1  -293.89318    137.987        0.0387        -3.665      10
   2  -293.93542    133.916        0.0012         0.444      12
   3  -293.93671    134.162        0.0124         0.035      11
   4  -293.93804    134.301         0.002        -0.004      11

VASP's OSZICAR for ZnAg2Au5, on the final 9×9×4 k-mesh:
       N       E                     dE             d eps       ncg     rms          rms(c)
DAV:   1    -0.294060631295E+03   -0.29406E+03   -0.29971E+00 26888   0.218E+01    0.783E+00
DAV:   2    -0.293982059467E+03    0.78572E-01   -0.36651E-01 30144   0.122E+01    0.592E+00
DAV:   3    -0.293988323471E+03   -0.62640E-02   -0.10764E-01 31184   0.571E+00    0.733E-01
DAV:   4    -0.293984081790E+03    0.42417E-02   -0.21863E-02 26256   0.417E+00    0.203E-01
DAV:   5    -0.293984306289E+03   -0.22450E-03   -0.40324E-03 31424   0.115E+00    0.645E-02
DAV:   6    -0.293984371834E+03   -0.65545E-04   -0.51063E-04 32408   0.214E-01    0.314E-02
DAV:   7    -0.293984378710E+03   -0.68762E-05   -0.45028E-05 20616   0.903E-02    0.807E-03
DAV:   8    -0.293984380377E+03   -0.16666E-05   -0.82867E-06 14456   0.693E-02
   1 F= -.29398438E+03 E0= -.29397921E+03  d E =-.103394E-01

Further known sources of error: the mesh of k-points or wave vectors.
